# A search under pressure: CoSn4S2N2O12

DFT here is VASP in r²SCAN+rVV10.

S1 at 15 GPa, as DFT relaxed it:
P1; a 4.488, b 6.344, c 16.602, α 97.2, β 90.8, γ 90.4
Co 0.195 0.449 0.558
Co 0.170 0.942 0.568
Sn 0.630 0.332 0.995
Sn 0.127 0.035 0.853
Sn 0.612 0.239 0.710
Sn 0.143 0.134 0.139
Sn 0.630 0.832 0.997
Sn 0.126 0.535 0.853
Sn 0.614 0.736 0.710
Sn 0.144 0.625 0.142
S 0.854 0.693 0.585
S 0.898 0.470 0.321
S 0.738 0.166 0.508
S 0.633 0.923 0.253
N 0.357 0.614 0.473
N 0.405 0.706 0.423
N 0.110 0.093 0.346
N 0.332 0.090 0.374
O 0.355 0.365 0.089
O 0.836 0.102 0.051
O 0.411 0.065 0.947
O 0.352 0.271 0.808
O 0.382 0.464 0.662
O 0.385 0.978 0.665
O 0.411 0.171 0.521
O 0.845 0.499 0.758
O 0.586 0.418 0.323
O 0.487 0.104 0.216
O 0.836 0.599 0.052
O 0.963 0.396 0.200
O 0.414 0.566 0.947
O 0.916 0.301 0.905
O 0.910 0.801 0.903
O 0.346 0.769 0.805
O 0.841 0.343 0.469
O 0.846 0.009 0.758
O 0.839 0.964 0.469
O 0.877 0.199 0.595
O 0.962 0.695 0.323
O 0.472 0.716 0.226
O 0.316 0.858 0.083
O 0.920 0.898 0.193
Co has 4 or 5 N/O at 1.85–2.27 Å; Sn has 5 or 6 O at 1.98–2.25 Å; S has 0 to 4 O at 1.44–1.63 Å; N–N contacts of 1.10 Å; Co–S contacts of 2.16–2.19 Å.

VASP's OSZICAR for S1 at 15 GPa, and the stress from its OUTCAR, to which the script adds a correction for the finite basis (the Pulay stress):
       N       E                     dE             d eps       ncg     rms          rms(c)
DAV:   1    -0.483756257021E+03   -0.48376E+03   -0.70818E-04 25720   0.139E-01    0.171E-02
DAV:   2    -0.483756260408E+03   -0.33868E-05   -0.40776E-05 18072   0.636E-02    0.153E-02
DAV:   3    -0.483756261306E+03   -0.89747E-06   -0.92868E-06 16464   0.491E-02    0.123E-02
DAV:   4    -0.483756263179E+03   -0.18738E-05   -0.83077E-06 15760   0.449E-02    0.106E-02
DAV:   5    -0.483756264794E+03   -0.16149E-05   -0.51953E-06 15168   0.412E-02
   1 F= -.48375626E+03 E0= -.48375626E+03  d E =-.252316E-28  mag=     6.0000
  in kB     145.02105   144.07030   145.18733     0.03746     0.06691     0.01083
  external pressure =      144.76 kB  Pullay stress =        0.00 kB

S2 at 15 GPa, as DFT relaxed it:
P1; a 4.460, b 6.331, c 16.802, α 97.8, β 90.5, γ 90.3
Co 0.353 0.527 0.568
Co 0.376 0.009 0.558
Sn 0.807 0.426 0.992
Sn 0.304 0.126 0.850
Sn 0.795 0.825 0.708
Sn 0.311 0.234 0.137
Sn 0.806 0.927 0.993
Sn 0.305 0.624 0.850
Sn 0.793 0.323 0.707
Sn 0.320 0.724 0.134
S 0.026 0.781 0.583
S 0.942 0.533 0.295
S 0.923 0.255 0.507
S 0.802 0.015 0.250
N 0.529 0.782 0.473
N 0.557 0.671 0.417
N 0.453 0.069 0.370
N 0.514 0.239 0.380
O 0.542 0.460 0.089
O 0.022 0.196 0.045
O 0.582 0.160 0.945
O 0.535 0.359 0.806
O 0.561 0.553 0.665
O 0.028 0.586 0.755
O 0.032 0.431 0.469
O 0.560 0.063 0.661
O 0.095 0.342 0.311
O 0.630 0.199 0.222
O 0.021 0.696 0.044
O 0.103 0.503 0.186
O 0.580 0.659 0.946
O 0.087 0.393 0.900
O 0.082 0.892 0.899
O 0.530 0.860 0.804
O 0.007 0.050 0.466
O 0.028 0.097 0.755
O 0.596 0.267 0.523
O 0.066 0.279 0.593
O 0.099 0.728 0.328
O 0.625 0.812 0.224
O 0.505 0.962 0.083
O 0.070 0.992 0.184
Co has 4 or 5 N/O at 1.86–2.28 Å; Sn has 5 or 6 O at 1.98–2.27 Å; S has 0 to 4 O at 1.44–1.62 Å; N–N contacts of 1.10 Å; Co–S contacts of 2.17 Å.

VASP's OSZICAR for S2 at 15 GPa, and the stress from its OUTCAR, to which the script adds a correction for the finite basis (the Pulay stress):
       N       E                     dE             d eps       ncg     rms          rms(c)
DAV:   1     0.117834814546E+05    0.11783E+05   -0.64327E+04 30480   0.103E+04
DAV:   2     0.509384416609E+04   -0.66896E+04   -0.54798E+04 20632   0.231E+03
DAV:   3     0.125638699303E+04   -0.38375E+04   -0.35210E+04 25432   0.849E+02
DAV:   4    -0.613728046335E+02   -0.13178E+04   -0.12056E+04 36216   0.708E+02
DAV:   5    -0.445047151530E+03   -0.38367E+03   -0.35191E+03 37264   0.551E+02
DAV:   6    -0.582005500665E+03   -0.13696E+03   -0.12795E+03 37848   0.342E+02    0.885E+01
DAV:   7    -0.498529512600E+03    0.83476E+02   -0.53110E+02 36968   0.324E+02    0.724E+01
DAV:   8    -0.484289113700E+03    0.14240E+02   -0.12880E+02 32888   0.317E+02    0.483E+01
DAV:   9    -0.482975110948E+03    0.13140E+01   -0.68000E+01 37760   0.119E+02    0.398E+01
DAV:  10    -0.486120125855E+03   -0.31450E+01   -0.81045E+01 37176   0.107E+02    0.422E+01
DAV:  11    -0.484678359171E+03    0.14418E+01   -0.25984E+01 37168   0.709E+01    0.207E+01
DAV:  12    -0.484275826413E+03    0.40253E+00   -0.46344E+00 35664   0.337E+01    0.158E+01
DAV:  13    -0.483355143525E+03    0.92068E+00   -0.53252E+00 37664   0.378E+01    0.541E+00
DAV:  14    -0.483428955697E+03   -0.73812E-01   -0.12088E+00 37864   0.186E+01    0.428E+00
DAV:  15    -0.483456310501E+03   -0.27355E-01   -0.23520E-01 36776   0.628E+00    0.298E+00
DAV:  16    -0.483471077277E+03   -0.14767E-01   -0.14574E-01 37624   0.583E+00    0.350E+00
DAV:  17    -0.483481413685E+03   -0.10336E-01   -0.31439E-02 37504   0.196E+00    0.314E+00
DAV:  18    -0.483502538678E+03   -0.21125E-01   -0.63021E-02 37688   0.290E+00    0.304E+00
DAV:  19    -0.483549111484E+03   -0.46573E-01   -0.36159E-01 37960   0.711E+00    0.370E+00
DAV:  20    -0.483544171678E+03    0.49398E-02   -0.18222E-02 36176   0.103E+00    0.363E+00
DAV:  21    -0.483543776427E+03    0.39525E-03   -0.10363E-03 35864   0.322E-01    0.360E+00
DAV:  22    -0.483515608735E+03    0.28168E-01   -0.67689E-02 36920   0.277E+00    0.342E+00
DAV:  23    -0.483477386962E+03    0.38222E-01   -0.36361E-01 37672   0.628E+00    0.297E+00
DAV:  24    -0.483464175704E+03    0.13211E-01   -0.10980E-01 37112   0.286E+00    0.282E+00
DAV:  25    -0.483541148591E+03   -0.76973E-01   -0.77213E-01 37448   0.757E+00    0.292E+00
DAV:  26    -0.483549244680E+03   -0.80961E-02   -0.28302E-02 37280   0.114E+00    0.289E+00
DAV:  27    -0.483586742823E+03   -0.37498E-01   -0.33216E-01 35768   0.576E+00    0.273E+00
DAV:  28    -0.483604305056E+03   -0.17562E-01   -0.73071E-01 37944   0.950E+00    0.257E+00
DAV:  29    -0.483628304911E+03   -0.24000E-01   -0.50142E-02 37736   0.251E+00    0.240E+00
DAV:  30    -0.483595323538E+03    0.32981E-01   -0.76884E-02 37832   0.407E+00    0.222E+00
DAV:  31    -0.483609056366E+03   -0.13733E-01   -0.57362E-02 37072   0.220E+00    0.200E+00
DAV:  32    -0.483605067422E+03    0.39889E-02   -0.48294E-02 37728   0.301E+00    0.161E+00
DAV:  33    -0.483617573285E+03   -0.12506E-01   -0.15779E-01 38016   0.504E+00    0.106E+00
DAV:  34    -0.483616429039E+03    0.11442E-02   -0.15073E-01 37832   0.541E+00    0.542E-01
DAV:  35    -0.483600814824E+03    0.15614E-01   -0.60870E-02 37680   0.511E+00    0.943E-01
DAV:  36    -0.483612031643E+03   -0.11217E-01   -0.19555E-02 37808   0.163E+00    0.759E-01
DAV:  37    -0.483619679011E+03   -0.76474E-02   -0.25572E-02 37288   0.225E+00    0.357E-01
DAV:  38    -0.483617792932E+03    0.18861E-02   -0.17094E-02 33728   0.202E+00    0.305E-01
DAV:  39    -0.483619422258E+03   -0.16293E-02   -0.12440E-02 30520   0.230E+00    0.140E-01
DAV:  40    -0.483619161830E+03    0.26043E-03   -0.12083E-03 24624   0.120E+00    0.128E-01
DAV:  41    -0.483619190278E+03   -0.28447E-04   -0.15167E-03 30768   0.102E+00    0.576E-02
DAV:  42    -0.483619180370E+03    0.99077E-05   -0.70272E-04 30680   0.588E-01    0.425E-02
DAV:  43    -0.483619180624E+03   -0.25411E-06   -0.29655E-04 28136   0.239E-01    0.524E-02
DAV:  44    -0.483619186172E+03   -0.55483E-05   -0.61439E-05 17472   0.121E-01
   1 F= -.48361919E+03 E0= -.48361919E+03  d E =-.211157E-29  mag=     5.9998
  in kB     144.89293   144.22896   145.15662    -0.22979     0.03084     0.08053
  external pressure =      144.76 kB  Pullay stress =        0.00 kB

S26 at 15 GPa, as DFT relaxed it:
P1; a 4.459, b 6.334, c 16.644, α 97.5, β 90.2, γ 90.5
Co 0.824 0.099 0.436
Co 0.787 0.595 0.444
Sn 0.382 0.715 0.004
Sn 0.884 0.013 0.148
Sn 0.382 0.315 0.292
Sn 0.871 0.418 0.862
Sn 0.384 0.213 0.004
Sn 0.882 0.514 0.148
Sn 0.396 0.813 0.293
Sn 0.883 0.910 0.857
S 0.100 0.350 0.414
S 0.224 0.608 0.701
S 0.245 0.873 0.485
S 0.390 0.131 0.745
N 0.633 0.456 0.528
N 0.558 0.391 0.583
N 0.652 0.866 0.615
N 0.720 0.034 0.623
O 0.652 0.683 0.907
O 0.170 0.445 0.953
O 0.659 0.279 0.196
O 0.161 0.038 0.244
O 0.601 0.082 0.343
O 0.099 0.747 0.097
O 0.575 0.868 0.472
O 0.616 0.581 0.339
O 0.040 0.423 0.673
O 0.565 0.334 0.771
O 0.168 0.946 0.952
O 0.101 0.641 0.812
O 0.607 0.482 0.052
O 0.105 0.248 0.099
O 0.604 0.981 0.053
O 0.657 0.779 0.194
O 0.147 0.080 0.523
O 0.162 0.553 0.242
O 0.143 0.700 0.527
O 0.108 0.839 0.399
O 0.085 0.809 0.689
O 0.557 0.946 0.774
O 0.687 0.179 0.914
O 0.119 0.154 0.811
Co has 4 N/O at 1.84–2.14 Å; Sn has 5 or 6 O at 1.98–2.18 Å; S has 0 to 4 O at 1.44–1.63 Å; N–N contacts of 1.10 Å; Co–S contacts of 2.07–2.10 Å.

VASP's OSZICAR for S26 at 15 GPa, and the stress from its OUTCAR, to which the script adds a correction for the finite basis (the Pulay stress):
       N       E                     dE             d eps       ncg     rms          rms(c)
DAV:   1    -0.482832173475E+03   -0.48283E+03   -0.52806E-04 32040   0.167E-01    0.133E-02
DAV:   2    -0.482832175113E+03   -0.16376E-05   -0.22822E-05 20805   0.500E-02    0.119E-02
DAV:   3    -0.482832174622E+03    0.49071E-06   -0.44086E-06 17730   0.538E-02    0.867E-03
DAV:   4    -0.482832174954E+03   -0.33174E-06   -0.41510E-06 16560   0.459E-02    0.682E-03
DAV:   5    -0.482832175745E+03   -0.79192E-06   -0.41628E-06 15975   0.445E-02
   1 F= -.48283218E+03 E0= -.48283218E+03  d E =-.102416E-27  mag=     6.0000
  in kB     168.49340   167.66937   160.26325    -0.96018     2.49950     3.39372
  external pressure =      165.48 kB  Pullay stress =        0.00 kB

SnO2 at 15 GPa, as DFT relaxed it:
Pbcn; a 4.638, b 5.585, c 5.121, α 90.0, β 90.0, γ 90.0
Sn 4c 0.500 0.329 0.750
O 8d 0.265 0.600 0.575
Sn has 6 O at 1.99–2.07 Å.

VASP's OSZICAR for SnO2 at 15 GPa, and the stress from its OUTCAR, to which the script adds a correction for the finite basis (the Pulay stress):
       N       E                     dE             d eps       ncg     rms          rms(c)
DAV:   1     0.136823643694E+04    0.13682E+04   -0.42172E+04  6896   0.983E+03
DAV:   2     0.148938346446E+03   -0.12193E+04   -0.11096E+04  8256   0.188E+03
DAV:   3    -0.179167590669E+03   -0.32811E+03   -0.32070E+03  8640   0.479E+02
DAV:   4    -0.203496046175E+03   -0.24328E+02   -0.24240E+02  8640   0.113E+02
DAV:   5    -0.204063550632E+03   -0.56750E+00   -0.56713E+00  7248   0.180E+01
DAV:   6    -0.204138155405E+03   -0.74605E-01   -0.74598E-01  8000   0.726E+00    0.508E+01
DAV:   7    -0.174400456090E+03    0.29738E+02   -0.32387E+00  7424   0.870E+01    0.462E+01
DAV:   8    -0.165277694980E+03    0.91228E+01   -0.27145E+01  8640   0.241E+02    0.245E+01
DAV:   9    -0.168932572389E+03   -0.36549E+01   -0.14656E+01  8640   0.866E+01    0.262E+01
DAV:  10    -0.167335760310E+03    0.15968E+01   -0.22313E+00  8608   0.322E+01    0.354E+01
DAV:  11    -0.166038304342E+03    0.12975E+01   -0.34746E+00  7776   0.799E+01    0.181E+01
DAV:  12    -0.166120868395E+03   -0.82564E-01   -0.57765E-01  7552   0.729E+00    0.334E+00
DAV:  13    -0.166121470401E+03   -0.60201E-03   -0.17024E-02  7792   0.977E-01    0.359E+00
DAV:  14    -0.166122590639E+03   -0.11202E-02   -0.23854E-03  8320   0.353E-01    0.352E+00
DAV:  15    -0.166118042342E+03    0.45483E-02   -0.15166E-02  7856   0.396E+00    0.128E+00
DAV:  16    -0.166118649698E+03   -0.60736E-03   -0.81827E-03  7808   0.351E+00    0.478E-01
DAV:  17    -0.166118423852E+03    0.22585E-03   -0.98579E-04  8256   0.233E-01    0.636E-01
DAV:  18    -0.166118531476E+03   -0.10762E-03   -0.84086E-05  6064   0.398E-01    0.564E-01
DAV:  19    -0.166118011448E+03    0.52003E-03   -0.20782E-03  7424   0.172E+00    0.290E-01
DAV:  20    -0.166118032299E+03   -0.20851E-04   -0.11807E-04  8048   0.961E-02    0.253E-01
DAV:  21    -0.166118025357E+03    0.69414E-05   -0.40760E-06  3264   0.473E-02    0.235E-01
DAV:  22    -0.166118033969E+03   -0.86122E-05   -0.93865E-05  8144   0.210E-01    0.114E-01
DAV:  23    -0.166118023302E+03    0.10668E-04   -0.16157E-04  7552   0.197E-01    0.655E-02
DAV:  24    -0.166118016806E+03    0.64960E-05   -0.17803E-06  2960   0.357E-02    0.550E-02
DAV:  25    -0.166118005398E+03    0.11408E-04   -0.62941E-06  3760   0.523E-02    0.325E-02
DAV:  26    -0.166117995860E+03    0.95380E-05   -0.19300E-05  5280   0.153E-01    0.644E-03
DAV:  27    -0.166117997098E+03   -0.12379E-05   -0.21256E-06  3184   0.333E-02
   1 F= -.16611800E+03 E0= -.16611800E+03  d E =-.161005E-18
  in kB     146.86540   146.86406   147.45268     0.00000     0.00000     0.00000
  external pressure =      147.06 kB  Pullay stress =        0.00 kB

CoSO4 at 15 GPa, as DFT relaxed it:
Cmcm; a 5.144, b 7.367, c 6.036, α 90.0, β 90.0, γ 90.0
Co 4b 0.500 0.000 0.500
S 4c 0.500 0.368 0.250
O 8g 0.766 0.014 0.750
O 8f 0.500 0.736 0.955
Co has 6 O at 1.97–2.04 Å; S has 4 O at 1.45–1.48 Å.

VASP's OSZICAR for CoSO4 at 15 GPa, and the stress from its OUTCAR, to which the script adds a correction for the finite basis (the Pulay stress):
       N       E                     dE             d eps       ncg     rms          rms(c)
DAV:   1     0.157796950319E+04    0.15780E+04   -0.57423E+04 19912   0.352E+03
DAV:   2     0.623448369519E+02   -0.15156E+04   -0.14203E+04 18600   0.134E+03
DAV:   3    -0.140125703070E+03   -0.20247E+03   -0.19904E+03 19968   0.506E+02
DAV:   4    -0.151065427908E+03   -0.10940E+02   -0.10634E+02 19888   0.987E+01
DAV:   5    -0.151749998920E+03   -0.68457E+00   -0.64669E+00 18840   0.229E+01
DAV:   6    -0.151868475391E+03   -0.11848E+00   -0.11286E+00 19848   0.841E+00    0.316E+01
DAV:   7    -0.107432240272E+03    0.44436E+02   -0.78100E+01 17504   0.193E+02    0.153E+01
DAV:   8    -0.105973571843E+03    0.14587E+01   -0.79732E+00 18752   0.348E+01    0.101E+01
DAV:   9    -0.105994436632E+03   -0.20865E-01   -0.39893E+00 19336   0.274E+01    0.641E+00
DAV:  10    -0.106262368637E+03   -0.26793E+00   -0.10292E+00 18888   0.259E+01    0.296E+00
DAV:  11    -0.106360536618E+03   -0.98168E-01   -0.14248E-01 19280   0.105E+01    0.142E+00
DAV:  12    -0.106382533640E+03   -0.21997E-01   -0.37456E-02 19144   0.346E+00    0.773E-01
DAV:  13    -0.106380875495E+03    0.16581E-02   -0.12629E-02 18816   0.399E+00    0.195E-01
DAV:  14    -0.106381594317E+03   -0.71882E-03   -0.24059E-03 18776   0.870E-01    0.111E-01
DAV:  15    -0.106381718712E+03   -0.12440E-03   -0.26207E-04 18584   0.531E-01    0.625E-02
DAV:  16    -0.106381729443E+03   -0.10731E-04   -0.12000E-04 17392   0.299E-01    0.320E-02
DAV:  17    -0.106381702347E+03    0.27096E-04   -0.15119E-05 11568   0.152E-01    0.124E-02
DAV:  18    -0.106381709279E+03   -0.69329E-05   -0.20660E-05 10312   0.114E-01    0.540E-03
DAV:  19    -0.106381709398E+03   -0.11852E-06   -0.26676E-06  8048   0.586E-02
   1 F= -.10638171E+03 E0= -.10638171E+03  d E =-.921410E-41  mag=     6.0000
  in kB     138.45039   138.21628   138.01146    -0.00000    -0.00000     0.00000
  external pressure =      138.23 kB  Pullay stress =        0.00 kB

N at 15 GPa, as DFT relaxed it:
R-3c; a 7.569, b 7.569, c 10.603, α 90.0, β 90.0, γ 120.0
N 36f 0.128 0.730 0.951
N 12c 0.333 0.667 0.115
N–N contacts of 1.09 Å.

VASP's OSZICAR for N at 15 GPa, and the stress from its OUTCAR, to which the script adds a correction for the finite basis (the Pulay stress):
       N       E                     dE             d eps       ncg     rms          rms(c)
DAV:   1    -0.140991601544E+03   -0.14099E+03   -0.28348E+00  4880   0.216E+01    0.124E+00
DAV:   2    -0.140987974936E+03    0.36266E-02   -0.95567E-02  5128   0.196E+00    0.678E-01
DAV:   3    -0.140987262423E+03    0.71251E-03   -0.10460E-02  6144   0.792E-01    0.151E-01
DAV:   4    -0.140987371873E+03   -0.10945E-03   -0.18460E-04  5880   0.111E-01    0.444E-02
DAV:   5    -0.140987379919E+03   -0.80462E-05   -0.56756E-05  5584   0.441E-02    0.606E-03
DAV:   6    -0.140987379829E+03    0.90011E-07   -0.14258E-06  2560   0.126E-02
   1 F= -.14098738E+03 E0= -.14098738E+03  d E =-.188772E-15
  in kB     144.07075   144.07075   146.13995     0.00000     0.00000     0.00000
  external pressure =      144.76 kB  Pullay stress =        0.00 kB

Co3S8 at 15 GPa, as DFT relaxed it:
R-3; a 7.473, b 7.473, c 9.044, α 90.0, β 90.0, γ 120.0
Co 9e 0.167 0.833 0.333
S 18f 0.427 0.351 0.461
S 6c 0.000 0.000 0.616
Co has 6 neighbours at 2.20–2.21 Å; S has 3 or 4 neighbours at 2.05–2.21 Å.

VASP's OSZICAR for Co3S8 at 15 GPa, and the stress from its OUTCAR, to which the script adds a correction for the finite basis (the Pulay stress):
       N       E                     dE             d eps       ncg     rms          rms(c)
DAV:   1     0.154134510705E+04    0.15413E+04   -0.55522E+04 19160   0.343E+03
DAV:   2     0.810350901557E+02   -0.14603E+04   -0.13836E+04 19736   0.116E+03
DAV:   3    -0.124254936251E+03   -0.20529E+03   -0.19429E+03 20886   0.502E+02
DAV:   4    -0.148271898130E+03   -0.24017E+02   -0.22801E+02 21040   0.172E+02
DAV:   5    -0.151356391698E+03   -0.30845E+01   -0.29407E+01 20374   0.464E+01
DAV:   6    -0.151942712115E+03   -0.58632E+00   -0.56618E+00 21120   0.239E+01    0.500E+01
DAV:   7    -0.115199038778E+03    0.36744E+02   -0.22310E+02 16904   0.482E+02    0.419E+01
DAV:   8    -0.105651620091E+03    0.95474E+01   -0.32566E+01 17480   0.295E+02    0.169E+01
DAV:   9    -0.107870686272E+03   -0.22191E+01   -0.10167E+01 20424   0.982E+01    0.958E+00
DAV:  10    -0.107885898830E+03   -0.15213E-01   -0.19778E+00 21088   0.417E+01    0.483E+00
DAV:  11    -0.108055557710E+03   -0.16966E+00   -0.33606E-01 20176   0.173E+01    0.408E+00
DAV:  12    -0.108170779897E+03   -0.11522E+00   -0.17555E-01 19264   0.161E+01    0.903E-01
DAV:  13    -0.108180194165E+03   -0.94143E-02   -0.31857E-02 20544   0.348E+00    0.447E-01
DAV:  14    -0.108184185332E+03   -0.39912E-02   -0.58984E-03 20872   0.231E+00    0.186E-01
DAV:  15    -0.108184615962E+03   -0.43063E-03   -0.15676E-03 21008   0.128E+00    0.113E-01
DAV:  16    -0.108184810449E+03   -0.19449E-03   -0.32456E-04 20368   0.468E-01    0.495E-02
DAV:  17    -0.108184821714E+03   -0.11265E-04   -0.12147E-04 18288   0.308E-01    0.194E-02
DAV:  18    -0.108184821936E+03   -0.22225E-06   -0.32695E-05 11808   0.972E-02
   1 F= -.10818482E+03 E0= -.10818006E+03  d E =-.952857E-02  mag=     1.0008
  in kB     137.01287   137.01287   134.34046    -0.00014     0.00000     0.00000
  external pressure =      136.12 kB  Pullay stress =        0.00 kB
